# Thermal expansion and heat capacity: Na15TaVSbO15, polymorph S4

The nominal charges in Na15TaVSbO15 are Na +1, Ta +5, V +5, Sb +5 and O -2.

Thermal expansion and heat capacity of polymorph S4, from harmonic phonons in the learned potential
Polymorph S4's values are those of ordering S29 (Cm, 33 atoms) alone. It stands for 100% of the weight at 300 K, which is its own and that of any other orderings that weren't calculated and are assigned to it. It is periodic, so disorder among the sites isn't included.
| At 300 K | Value | Error bar | The bar covers |
| --- | --- | --- | --- |
| Volume expansion, first order (10⁻⁶/K) | 50.3 | ±10.1 | supercell, mesh and strain; the two theories; the potential against DFT |
| Volume expansion, quasi-harmonic over volume (10⁻⁶/K) | 60.3 | ±11.2 | the two theories; the fit's range; the potential against DFT |
| Grüneisen parameter, αBV/Cv | 1.02 | ±0.20 | supercell, mesh and strain; the two theories; the potential against DFT |
| Cp (J/(K mol of atoms)) | 20.71 | ±0.13 | supercell, mesh and strain; the expansion's bar |
| Vibrational entropy (J/(K mol of atoms)) | 22.13 | ±0.02 | supercell, mesh and strain; the potential against DFT |
| Static bulk modulus (GPa) | 51.2 | ±0.2 | supercell, mesh and strain; the potential against DFT |
| Bulk modulus, quasi-harmonic over volume (GPa) | 46.9 | ±1.8 | the fit's range; the potential against DFT |
| Cp (J/(g K)) | 0.728 | ±0.005 | supercell, mesh and strain; the expansion's bar |
| Debye temperature of the hot limit, from the mean square frequency (K) | 665 | not calculated | nothing |

Linear expansion of S4 at 300 K, to first order (10⁻⁶/K)
| Run | Along a | Along b | Along c | Least principal value | Middle | Greatest |
| --- | --- | --- | --- | --- | --- | --- |
| Main | 23.9 | 17.9 | 8.9 | 8.5 | 17.9 | 24.0 |
| Repeated with other settings | 24.0 | 16.9 | 9.9 | 8.7 | 16.9 | 24.0 |

Against temperature
| T (K) | Volume expansion, first order (10⁻⁶/K) | Volume expansion, quasi-harmonic over volume (10⁻⁶/K) | Cp, first order (J/(g K)) | Bulk modulus, quasi-harmonic over volume (GPa) |
| --- | --- | --- | --- | --- |
| 100 | 23.2 | 29.2 | 0.326 | 49.7 |
| 200 | 42.8 | 50.8 | 0.601 | 48.4 |
| 300 | 50.3 | 60.3 | 0.728 | 46.9 |
| 400 | 53.7 | 66.0 | 0.794 | 45.3 |
| 600 | 56.5 | 73.9 | 0.857 | 42.1 |
| 900 | 57.8 | 84.6 | 0.900 | 37.2 |

Sources of the error bar on the first-order volume expansion of S4, added in quadrature
| Source | Arithmetic | Change (10⁻⁶/K) |
| --- | --- | --- |
| supercell, mesh and strain | 49.66 − 50.31 | −0.65 |
| the two theories | 60.35 − 50.31 | 10.04 |
| the potential against DFT | 50.31 × (1.00²/0.98 − 1) | 1.03 |

Limits and warnings
No bar covers anharmonicity beyond the quasi-harmonic level or the functional's error. The test against DFT enters only as overall ratios of the forces in a fixed cell, and strains nothing, so the potential's error can be far over these bars, most of all in the bulk modulus.
In S4 60% of the rms force at 600 K isn't harmonic, so its values at that temperature and above are rough.
For Na in S4 45% of the rms force isn't harmonic at 300 K, so that element's motion is rough from there.
No separate long-range electric term is added to the phonons, so the splitting of longitudinal from transverse optical modes is missing at Γ and rough near it.
Values above room temperature assume that the phase survives.

Wall time and hardware
The relaxation and the phonons at rest, under strain and at each volume, with their tests, in the learned potential, for S4 (33 atoms in the cell): 30 s on one H100 and 20 CPU cores, both shared with up to five other calculations.


The route over volume fits a parabola to the phonons' free energy and entropy. On the same volumes, other polynomials give:
| T (K) | Fit | Volume expansion (10⁻⁶/K) | Bulk modulus (GPa) |
| --- | --- | --- | --- |
| 600 | Parabola, as above | 73.9 | 42.1 |
| 600 | Cubic | 103.0 | 30.5 |
| 600 | Quartic | 102.4 | 31.0 |
So these quasi-harmonic values hang on the fit's order, which no bar covers. The higher orders also follow the noise more, so they
  don't replace the parabola's.